# More states and competing phases in DFT: Tb2H5Cl

DFT here is VASP in r²SCAN+rVV10.

Tb4H9, as DFT relaxed it:
I4/mmm; a 5.188, b 5.188, c 10.410, α 90.0, β 90.0, γ 90.0
Tb 4c 0.000 0.500 0.000
Tb 4e 0.000 0.000 0.747
H 16m 0.741 0.259 0.627
H 2b 0.500 0.500 0.000
Tb has 9 or 10 H at 2.20–2.59 Å.

The relaxation of Tb4H9 on the coarser k-mesh, printed by the script:
step   energy/eV  volume/Å³  force/(eV/Å)  pressure/GPa  cycles
   1  -164.93282    141.526        0.0833         -1.01      17
   2  -164.93569    139.771        0.0422         0.114      15
   3  -164.93535    139.207        0.0575         0.461      10
   4  -164.94088    140.214        0.0325        -0.185       9
   5  -164.94154    139.903        0.0035         0.021      11
   6  -164.96104    139.903        0.0829         0.009       7
   7  -164.94945    142.714        0.0437        -1.771      10
   8  -164.95325    139.261        0.0173         0.443       9
   9  -164.96258    140.353        0.0561        -0.267       8
  10  -164.96346    140.117         0.003        -0.125       8

VASP's OSZICAR for Tb4H9, on the final 7×7×7 k-mesh:
       N       E                     dE             d eps       ncg     rms          rms(c)
DAV:   1    -0.164963017132E+03   -0.16496E+03   -0.15888E+00  4086   0.714E+00    0.174E+00
DAV:   2    -0.164970476267E+03   -0.74591E-02   -0.83497E-02  4600   0.128E+00    0.162E+00
DAV:   3    -0.164969691493E+03    0.78477E-03   -0.48718E-03  4450   0.331E-01    0.102E+00
DAV:   4    -0.164969232678E+03    0.45881E-03   -0.33678E-03  4322   0.308E-01    0.159E-01
DAV:   5    -0.164969221140E+03    0.11538E-04   -0.34665E-04  4174   0.936E-02    0.982E-02
DAV:   6    -0.164969206183E+03    0.14957E-04   -0.56319E-05  4640   0.392E-02    0.350E-02
DAV:   7    -0.164969205794E+03    0.38925E-06   -0.92740E-06  3008   0.121E-02
   1 F= -.16496921E+03 E0= -.16496346E+03  d E =-.114948E-01

Tb4H11, as DFT relaxed it:
I4/mmm; a 5.172, b 5.172, c 10.316, α 90.0, β 90.0, γ 90.0
Tb 4c 0.500 0.000 0.000
Tb 4e 0.000 0.000 0.745
H 16m 0.738 0.262 0.621
H 4d 0.500 0.000 0.750
H 2b 0.500 0.500 0.000
Tb has 12 or 13 H at 2.22–2.59 Å.

The relaxation of Tb4H11 on the coarser k-mesh, printed by the script:
step   energy/eV  volume/Å³  force/(eV/Å)  pressure/GPa  cycles
   1  -172.18613    142.051        0.1141        -2.784      17
   2  -172.22146    137.282        0.0125         0.505      10
   3   -172.2234    137.981        0.0012        -0.019      15

VASP's OSZICAR for Tb4H11, on the final 7×7×7 k-mesh:
       N       E                     dE             d eps       ncg     rms          rms(c)
DAV:   1     0.102644560569E+03    0.10264E+03   -0.22233E+04  7064   0.112E+03
DAV:   2    -0.164822450914E+03   -0.26747E+03   -0.25169E+03  7156   0.323E+02
DAV:   3    -0.180064442204E+03   -0.15242E+02   -0.14904E+02  9164   0.568E+01
DAV:   4    -0.180355088943E+03   -0.29065E+00   -0.28844E+00  8836   0.715E+00
DAV:   5    -0.180360873214E+03   -0.57843E-02   -0.57809E-02 10112   0.884E-01
DAV:   6    -0.180360945585E+03   -0.72371E-04   -0.72356E-04  9344   0.943E-02    0.587E+01
DAV:   7    -0.173681197028E+03    0.66797E+01   -0.16558E+00  8068   0.744E+00    0.443E+01
DAV:   8    -0.172176230135E+03    0.15050E+01   -0.41964E+00  9096   0.917E+00    0.854E+00
DAV:   9    -0.172297130713E+03   -0.12090E+00   -0.67772E-01  8576   0.343E+00    0.761E+00
DAV:  10    -0.172311907986E+03   -0.14777E-01   -0.15281E-02  9244   0.603E-01    0.122E+01
DAV:  11    -0.172237589399E+03    0.74319E-01   -0.22969E-01  8896   0.228E+00    0.703E-01
DAV:  12    -0.172243295204E+03   -0.57058E-02   -0.57110E-02  8976   0.953E-01    0.115E+00
DAV:  13    -0.172243404342E+03   -0.10914E-03   -0.64433E-04  9132   0.131E-01    0.145E+00
DAV:  14    -0.172242542358E+03    0.86198E-03   -0.14392E-03  9028   0.222E-01    0.358E-01
DAV:  15    -0.172242723151E+03   -0.18079E-03   -0.10044E-03  9256   0.142E-01    0.456E-02
DAV:  16    -0.172242741514E+03   -0.18364E-04   -0.37853E-05  8472   0.317E-02    0.357E-02
DAV:  17    -0.172242743600E+03   -0.20856E-05   -0.12509E-05  8552   0.211E-02
   1 F= -.17224274E+03 E0= -.17223484E+03  d E =-.158057E-01  mag=     0.0126

Tb10H21, as DFT relaxed it:
P-1; a 6.364, b 7.347, c 8.227, α 102.8, β 97.5, γ 106.6
Tb 2i 0.702 0.652 0.901
Tb 2i 0.501 0.250 0.501
Tb 2i 0.296 0.851 0.100
Tb 2i 0.101 0.449 0.699
Tb 2i 0.900 0.049 0.297
H 2i 0.550 0.975 0.349
H 2i 0.351 0.575 0.951
H 2i 0.149 0.173 0.549
H 2i 0.549 0.474 0.349
H 2i 0.948 0.769 0.153
H 2i 0.360 0.077 0.949
H 2i 0.150 0.677 0.550
H 2i 0.249 0.624 0.248
H 2i 0.948 0.282 0.154
H 2i 0.257 0.128 0.256
H 1a 0.000 0.000 0.000
Tb has 8 or 9 H at 2.19–2.59 Å.

The relaxation of Tb10H21 on the coarser k-mesh, printed by the script:
step   energy/eV  volume/Å³  force/(eV/Å)  pressure/GPa  cycles
   1  -406.47773     362.39        0.1244        -2.526       9
   2  -406.55765    353.835        0.0236        -0.498       9
   3  -406.55832    351.658         0.007         0.055       7

VASP's OSZICAR for Tb10H21, on the final 6×5×4 k-mesh:
       N       E                     dE             d eps       ncg     rms          rms(c)
DAV:   1    -0.406544007808E+03   -0.40654E+03   -0.44781E+00 12940   0.792E+00    0.330E+00
DAV:   2    -0.406557138970E+03   -0.13131E-01   -0.10827E-01 15752   0.943E-01    0.260E+00
DAV:   3    -0.406553311316E+03    0.38277E-02   -0.17561E-02 13244   0.375E-01    0.313E-01
DAV:   4    -0.406553374546E+03   -0.63230E-04   -0.60011E-04 14488   0.796E-02    0.977E-02
DAV:   5    -0.406553241540E+03    0.13301E-03   -0.15939E-04 13452   0.480E-02    0.510E-02
DAV:   6    -0.406553265639E+03   -0.24099E-04   -0.30259E-05 12152   0.165E-02    0.295E-02
DAV:   7    -0.406553263596E+03    0.20429E-05   -0.11652E-06  7760   0.548E-03
   1 F= -.40655326E+03 E0= -.40653849E+03  d E =-.295549E-01
